# The study of a defect in HSE06 for F1-1: Na2Li3In2Cu3Ag2Sn4S2O12

Its self-consistent runs, the preliminary ones and those for corrections included. Energies and band edges depend on the cutoff and k-points, and different programs and functionals share no zero. A gap that is reported also takes in k-points off these meshes
| Program | Functional | Cutoff (eV) | Cell | Å³/atom | k-points | Energy (eV) | Band edges on its mesh (eV) | Pressure (GPa) | Largest force (eV/Å) |
| --- | --- | --- | --- | --- | --- | --- | --- | --- | --- |
| Our DFT code | r2scan+rvv10 | 500 | Na2Li3Ag2Cu3In2Sn4O12S2 | 14.093 | 16 | −82693.79760 | 9.1447 9.9539 | −0.175 | 0.0689 |
| Our DFT code | r2scan+rvv10 | 500 | Na2Li3Ag2Cu3In2Sn4O12S2 | 14.077 | 26 | −82693.80006 | 9.1704 9.8615 | 0.001 | 0.0027 |
| Our DFT code | r2scan+rvv10 | 500 | Na2Li3Ag2Cu3In2Sn4O12S2 | 14.077 | 52 | −82693.79966 | 9.1705 9.8615 | 0.001 | 0.0032 |
| Our DFT code | r2scan+rvv10 | 500 | Na2Li3Ag2Cu3In2Sn4O12S2 | 14.077 | 50 | −82693.80015 | 9.1703 9.9007 | 0.001 | 0.0027 |
| Our DFT code | r2scan (the frozen core as stored) | 500 | Na2Li3Ag2Cu3In2Sn4O12S2 | 14.077 | 16 | −82717.36421 | 9.2080 10.0086 | 1.148 | 0.0309 |
| Our DFT code | r2scan (the frozen core as stored) | 500 | Na2Li3Ag2Cu3In2Sn4O12S2 | 14.077 | 50 | −82717.36318 | 9.2081 9.9468 | 1.148 | 0.0310 |
| Our DFT code | r2scan (the frozen core as stored) | 500 | Na2Li3Ag2Cu3In2Sn4O12S2 | 14.077 | 50 | −82717.36318 | 9.2081 9.9468 |  |  |
| Our DFT code | hse06 (the frozen core as stored) | 500 | Na2Li3Ag2Cu3In2Sn4O12S2 | 14.077 | 12 | −82583.73614 | 8.9211 10.0580 |  |  |
| Our DFT code | hse06 (U for its start only, the frozen core as stored) | 500 | Na2Li3Ag2Cu3In2Sn4O12S2 | 14.077 | 12 | −82583.73614 | 8.9211 10.0580 |  |  |
| Our DFT code | r2scan (the frozen core as stored) | 500 | Na2Li3Ag2Cu3In2Sn4O12S2 | 14.077 | 26 | −82717.36310 | 9.2081 9.9063 | 1.148 | 0.0310 |
| VASP | r2scan | 420 | Na2Li3Ag2Cu3In2Sn4O12S2 | 14.077 | 26 | −363.06426 |  | 0.072 | 0.1101 |
| VASP | r2scan+rvv10 | 420 | Na2Li3Ag2Cu3In2Sn4O12S2 | 14.077 | 26 | −356.23466 |  | −0.967 | 0.1008 |
| Our DFT code | r2scan | 500 | Na2Li3Ag2Cu3In2Sn4O12S2 | 14.077 | 16 | −82717.41381 | 9.2081 10.0096 | 1.135 | 0.0289 |
| Our DFT code | r2scan | 500 | Na2Li3Ag2Cu3In2Sn4O12S2 | 14.077 | 50 | −82717.41279 | 9.2082 9.9479 | 1.135 | 0.0284 |
| Our DFT code | r2scan | 500 | Na2Li3Ag2Cu3In2Sn4O12S2 | 14.077 | 28 | −82717.41275 | 9.2082 9.9479 |  |  |
| Our DFT code | r2scan | 500 | Na2Li3Ag2Cu3In2Sn4O12S2 | 14.077 | 50 | −82717.41279 | 9.2082 9.9479 |  |  |

Its other runs
| Program | Run | Functional | Cutoff or basis | Atoms | k-mesh | Charge | Energy (eV) | Levels round the gap (eV) |
| --- | --- | --- | --- | --- | --- | --- | --- | --- |
| VASP | supercell | pbesol | 300 eV | 60 | one point |  | −321.61738 | 4.586 4.676 5.741 6.058 |
| VASP | supercell | pbesol | 300 eV | 60 | one point |  | −321.93786 | 4.408 4.534 5.136 5.736 |
| VASP | supercell | pbesol | 300 eV | 60 | one point |  | −321.18878 | 4.037 4.381 4.691 5.807 |
| VASP | supercell | pbesol | 300 eV | 60 | one point | +2 | −331.09504 | 4.073 4.256 4.629 5.126 |
| VASP | supercell | pbesol | 300 eV | 60 | one point | +2 | −331.09643 | 4.066 4.251 4.637 5.125 |
| VASP | supercell | pbesol | 300 eV | 60 | one point | +2 | −331.09967 | 4.098 4.253 4.662 5.170 |
| VASP | supercell | pbesol | 300 eV | 60 | one point | -2 | −311.96575 | 4.611 4.925 5.638 5.937 |
| VASP | supercell | pbesol | 300 eV | 60 | one point | -2 | −311.96466 | 4.609 4.919 5.636 5.933 |
| VASP | supercell | pbesol | 300 eV | 60 | one point | -2 | −311.96610 | 4.605 4.920 5.629 5.931 |
| VASP | supercell | pbesol | 300 eV | 60 | one point | -2 | −311.96474 | 4.614 4.925 5.631 5.935 |
| VASP | supercell | pbesol | 300 eV | 60 | one point | -2 | −311.96559 | 4.608 4.918 5.634 5.933 |
| VASP | supercell | pbesol | 300 eV | 60 | one point | -1 | −316.93200 | 4.542 4.920 5.667 5.980; 4.485 4.579 5.021 5.691 |
| VASP | supercell | pbesol | 300 eV | 60 | one point | -1 | −316.93252 | 4.540 4.917 5.674 5.984; 4.491 4.578 5.018 5.699 |
| VASP | supercell | pbesol | 300 eV | 60 | one point | -1 | −316.93243 | 4.540 4.919 5.669 5.981; 4.487 4.577 5.021 5.694 |
| VASP | supercell | pbesol | 300 eV | 60 | one point | +1 | −326.52571 | 4.317 4.505 5.112 5.776; 4.179 4.346 4.647 5.146 |
| VASP | supercell | pbesol | 300 eV | 60 | one point | +1 | −326.52592 | 4.313 4.494 5.101 5.771; 4.175 4.342 4.637 5.135 |
| VASP | supercell | r2scan+rvv10 | 420 eV | 60 | one point |  | −712.36691 | 5.272 5.453 6.812 7.065 |
| VASP | supercell | r2scan+rvv10 | 420 eV | 60 | one point |  | −699.63812 | 5.031 5.166 5.880 6.731 |
| VASP | supercell | r2scan+rvv10 | 420 eV | 60 | one point | -2 | −688.20758 | 5.247 5.647 6.628 6.888 |
| VASP | supercell | r2scan+rvv10 | 420 eV | 60 | one point | -1 | −693.92024 | 5.164 5.611 6.657 6.920; 5.131 5.221 5.792 6.688 |
| VASP | supercell distorted for a carrier | pbesol | 300 eV | 60 | one point |  | −321.74564 | 4.468 4.831 5.238 5.775 |
| VASP | supercell distorted for a carrier | pbesol | 300 eV | 60 | one point |  | −321.74476 | 4.447 4.836 5.231 5.796 |
| VASP | supercell distorted for a carrier | pbesol | 300 eV | 60 | one point |  | −321.57547 | 4.595 4.934 5.316 5.769 |
| VASP | supercell distorted for a carrier | pbesol | 300 eV | 60 | one point |  | −321.73706 | 4.450 4.840 5.229 5.801 |
| VASP | supercell | pbesol | 300 eV | 60 | one point |  | −321.61504 | 4.582 4.673 5.742 6.057 |
| VASP | supercell | hse06 | 420 eV | 60 | one point |  | −365.51299 | 4.545 4.779 6.011 6.962 |
| VASP | supercell | hse06 | 420 eV | 60 | one point | -1 | −359.83192 | 4.726 5.304 6.867 7.138; 4.629 4.809 5.932 6.918 |
| VASP | supercell | hse06 | 420 eV | 60 | one point |  | −365.61209 | 4.811 5.101 7.018 7.288 |
| VASP | supercell | hse06 | 420 eV | 60 | one point | -2 | −354.16728 | 4.791 5.354 6.833 7.106 |
